# Local structure and the atoms' vibrations: MnV3Pd2F21, polymorph S165

The nominal charges in MnV3Pd2F21 are Mn +2, V +5, Pd +2 and F -1.

Local structure and the atoms' vibrations of polymorph S165: near contacts, from the learned potential's harmonic phonons
| Pair | Contacts in the primitive cell | Mean length (Å) | Static variance (Å²) | Thermal σ² at 20 K (Å²) | At 300 K | Range of lengths (Å) | Range of σ² at 300 K |
| --- | --- | --- | --- | --- | --- | --- | --- |
| V–F | 17 | 1.791 | 0.0096 | 0.0020 | 0.0026 | 1.680 to 1.962 | 0.0016 to 0.0052 |
| Mn–F | 6 | 1.925 | 0.0096 | 0.0028 | 0.0051 | 1.721 to 2.002 | 0.0018 to 0.0068 |
| Pd–F | 8 | 1.982 | 0.0003 | 0.0022 | 0.0030 | 1.959 to 2.014 | 0.0026 to 0.0035 |

The atoms' vibrations in S165, where β is the reduced partition function ratio for a nominal isotope one unit heavier than the element's mean mass
| Element | Kinetic energy at 300 K (meV) | Mean force constant (N/m) | 1000 ln β per mass unit at 300 K | At 600 K |
| --- | --- | --- | --- | --- |
| F | 48.98 | 173 | 19.73 | 5.38 |
| V | 53.65 | 707 | 11.07 | 3.11 |
| Mn | 47.56 | 424 | 6.07 | 1.64 |
| Pd | 42.72 | 354 | 1.42 | 0.37 |

Limits and warnings
The motion is harmonic, so the peaks are symmetric. These values have no error bar of their own.
With the force constants interpolated between the supercell's own wave vectors, S165 has imaginary modes down to 0.21i THz, which are left out of any sum that meets them. At q = (−1/19, −2/19, 2/19) in the conventional cell's reciprocal axes, interpolation gives 0.21i THz, and a supercell that holds that wave vector gives 0.28 THz. So that mode is an artefact of the interpolation.
The potential has no spins, so magnetic order, its heat capacity and its coupling to the lattice are left out.
In S165 50% of the rms force at 600 K isn't harmonic, so its values at that temperature and above are rough.
No separate long-range electric term is added to the phonons, so the splitting of longitudinal from transverse optical modes is missing at Γ and rough near it.

Wall time and hardware
The phonons, the pair distributions and the neutron spectra together, in the learned potential, for S165 (27 atoms in the cell): 38 s on one H100 and 20 CPU cores, both shared with up to five other calculations.
